# Phonons of SiO2 in DFT: Sr4Cu8Si5Se3O24

Calculated with VASP (r²SCAN+rVV10) and phonopy.

## The displacements

| Run | Atom | Displacement (Å) | Energy above the undisplaced cell (meV) | Restoring force over displacement (eV/Å²) | Electronic steps |
| --- | --- | --- | --- | --- | --- |
| 1 | O 1 | 0.0100 −0.0173 0.0000 | 8.60 | 19.416 | 9 |
| 2 | O 1 | −0.0200 0.0000 0.0000 | 7.87 | 15.926 | 9 |
| 3 | O 1 | 0.0000 0.0000 −0.0200 | 9.85 | 26.943 | 9 |
| 4 | Si 49 | −0.0200 0.0000 0.0000 | 14.37 | 48.058 | 9 |
| 5 | Si 49 | 0.0000 0.0000 −0.0200 | 14.60 | 49.475 | 9 |
| 6 | O 1 | −0.0100 0.0173 0.0000 | 8.48 | 18.898 | 9 |
| 7 | O 1 | 0.0200 0.0000 0.0000 | 8.00 | 16.337 | 9 |
| 8 | O 1 | 0.0000 0.0000 0.0200 | 10.12 | 25.937 | 9 |
| 9 | Si 49 | 0.0200 0.0000 0.0000 | 14.74 | 50.512 | 9 |
| 10 | Si 49 | 0.0000 0.0000 0.0200 | 14.59 | 49.472 | 9 |

## The run that the report quotes

```
DAV:   3    -0.704709531313E+03    0.87219E-02   -0.37467E-01   792   0.145E+00    0.208E+00
DAV:   4    -0.704690001102E+03    0.19530E-01   -0.66595E-02   800   0.927E-01    0.257E-01
DAV:   5    -0.704690034580E+03   -0.33478E-04   -0.44123E-03   808   0.228E-01    0.551E-02
DAV:   6    -0.704690079045E+03   -0.44465E-04   -0.12589E-04   800   0.393E-02    0.389E-02
DAV:   7    -0.704690108728E+03   -0.29683E-04   -0.35248E-05   792   0.217E-02    0.918E-03
DAV:   8    -0.704690113694E+03   -0.49654E-05   -0.17106E-06   456   0.836E-03    0.328E-03
DAV:   9    -0.704690112902E+03    0.79145E-06   -0.12055E-06   440   0.410E-03
   1 F= -.70469011E+03 E0= -.70469011E+03  d E =-.422065E-23
```

```
  FREE ENERGIE OF THE ION-ELECTRON SYSTEM (eV)
  ---------------------------------------------------
  free  energy   TOTEN  =      -704.69011290 eV

  energy  without entropy=     -704.69011290  energy(sigma->0) =     -704.69011290
 POSITION                                       TOTAL-FORCE (eV/Angst)
 -----------------------------------------------------------------------------------
     -5.97715     -5.38326     -7.76042         0.063740      0.005823     -0.010004
     -1.11279     -5.38326     -7.76042        -0.012403     -0.001802     -0.010120
     -8.40933     -1.17060     -7.76042        -0.001792      0.010582     -0.007503
     -3.54497     -1.17060     -7.76042        -0.010326     -0.012914     -0.010581
     -5.97715     -5.38326     -2.38634         0.006370      0.003766     -0.007333
     -1.11279     -5.38326     -2.38634        -0.008460     -0.001631     -0.009852
     -8.40933     -1.17060     -2.38634        -0.001080      0.007513     -0.003541
     -3.54497     -1.17060     -2.38634        -0.003834     -0.004553     -0.010548
     -4.10565     -4.76999     -5.96906         0.005504     -0.000675     -0.004603
      0.75871     -4.76999     -5.96906        -0.000247      0.004204     -0.002902
     -6.53783     -0.55733     -5.96906        -0.001854      0.004526     -0.006747
     -1.67347     -0.55733     -5.96906         0.005695     -0.009563      0.011015
     -4.10565     -4.76999     -0.59498         0.008345     -0.029109      0.028495
      0.75871     -4.76999     -0.59498        -0.015512      0.013431     -0.017118
     -6.53783     -0.55733     -0.59498        -0.004052      0.007347     -0.005676
     -1.67347     -0.55733     -0.59498         0.009063     -0.004917     -0.004976
     -4.51029     -6.69739     -9.55178         0.478690     -0.073556     -0.171685
      0.35407     -6.69739     -9.55178        -0.039488     -0.004264      0.002181
     -6.94247     -2.48473     -9.55178         0.001171      0.003260     -0.003733
     -2.07811     -2.48473     -9.55178        -0.000818     -0.007859     -0.004658
     -4.51029     -6.69739     -4.17770         0.005793     -0.002557     -0.006117
      0.35407     -6.69739     -4.17770        -0.004807     -0.001774      0.000225
     -6.94247     -2.48473     -4.17770         0.001357     -0.001091     -0.003848
     -2.07811     -2.48473     -4.17770        -0.001056     -0.004976     -0.001387
     -3.54496     -7.25472     -6.57046        -0.007311      0.001040     -0.008423
      1.31940     -7.25472     -6.57046        -0.010919      0.002481      0.018327
     -5.97714     -3.04206     -6.57046        -0.001346     -0.003644      0.001172
     -1.11278     -3.04206     -6.57046        -0.002663     -0.002749      0.003652
     -3.54496     -7.25472     -1.19638        -0.020803      0.015490      0.036143
      1.31940     -7.25472     -1.19638        -0.010018     -0.015007     -0.015173
     -5.97714     -3.04206     -1.19638         0.002644     -0.001384      0.003010
     -1.11278     -3.04206     -1.19638        -0.004349      0.000151      0.003590
     -2.07811     -5.94059    -10.15318        -0.042140      0.000126      0.001269
      2.78625     -5.94059    -10.15318         0.216532     -0.081549      0.187520
     -4.51029     -1.72793    -10.15318        -0.002430     -0.001697      0.002791
      0.35407     -1.72793    -10.15318         0.003412      0.008688      0.004432
     -2.07811     -5.94059     -4.77910        -0.004436      0.000598      0.000965
      2.78625     -5.94059     -4.77910         0.004844      0.004370      0.007132
     -4.51029     -1.72793     -4.77910        -0.002350      0.000677      0.003610
      0.35407     -1.72793     -4.77910         0.003641      0.002785      0.005790
     -1.67347     -7.86799     -8.36182        -0.011506     -0.000767      0.006686
      3.19090     -7.86799     -8.36182         0.115313      0.128358     -0.048005
     -4.10565     -3.65533     -8.36182         0.001663     -0.013686      0.004529
      0.75872     -3.65533     -8.36182        -0.000183      0.005451      0.008817
     -1.67347     -7.86799     -2.98774        -0.004807     -0.002024      0.012757
      3.19090     -7.86799     -2.98774         0.006659     -0.000848      0.005110
     -4.10565     -3.65533     -2.98774         0.001517     -0.006923      0.013652
      0.75872     -3.65533     -2.98774         0.002472      0.001798      0.005319
     -5.97206     -6.47209     -8.95680        -1.011386     -0.025481      0.055305
     -1.12770     -6.47209     -8.95680         0.051596     -0.000606      0.005141
      1.30448     -2.25943     -8.95680        -0.001580     -0.016592     -0.000832
     -3.55988     -2.25943     -8.95680         0.007494      0.024943      0.003026
      3.73666     -6.47209     -3.58272        -0.011902     -0.000047     -0.000429
     -1.12770     -6.47209     -3.58272         0.009511      0.005225     -0.000618
      1.30448     -2.25943     -3.58272        -0.004871     -0.003867     -0.002774
     -3.55988     -2.25943     -3.58272         0.003418      0.008761     -0.000332
     -3.55988     -6.16589     -5.37408        -0.000053      0.005769      0.013387
      1.30448     -6.16589     -5.37408         0.000041     -0.012058     -0.014498
     -5.99206     -1.95323     -5.37408         0.001615     -0.002508      0.002644
     -1.12770     -1.95323     -5.37408        -0.006609      0.006124     -0.004975
     -3.55988     -6.16589      0.00000         0.097665      0.033463     -0.099521
      1.30448     -6.16589      0.00000         0.096985     -0.006005      0.059182
     -5.99206     -1.95323      0.00000         0.000327     -0.006313      0.003931
     -1.12770     -1.95323      0.00000        -0.009211      0.001298     -0.001386
     -7.47333      0.00000     -7.16544         0.015423     -0.015634      0.008854
     -2.60897      0.00000     -7.16544         0.035006      0.041948     -0.044281
     -5.04115     -4.21266     -7.16544        -0.000130      0.022189      0.021431
     -0.17679     -4.21266     -7.16544         0.010770      0.000268     -0.000827
     -7.47333      0.00000     -1.79136         0.016449     -0.019446     -0.011271
     -2.60897      0.00000     -1.79136        -0.006293      0.015656      0.011638
     -5.04115     -4.21266     -1.79136        -0.021796      0.006792     -0.016565
     -0.17679     -4.21266     -1.79136         0.014096     -0.004824      0.010116
 -----------------------------------------------------------------------------------
    total drift:                               -0.000074      0.000966      0.000375
```

## Frequencies at the wave vectors that the supercell holds, in THz

(0.000, 0.000, 0.500): 1.74 4.11 4.11 5.24 5.67 5.67 6.23 8.23 8.23 11.99 12.46 12.91 12.91 13.95 13.95 17.46 17.46 23.52 23.74 23.99 23.99 31.80 32.38 32.38 33.37 36.39 36.39

(0.000, 0.500, 0.500): 2.16 2.27 3.86 5.53 5.81 7.46 8.80 8.89 9.98 10.60 10.77 12.35 12.64 13.27 13.86 16.10 18.59 21.71 24.13 24.32 25.70 32.10 32.18 32.22 34.69 35.06 35.28

(0.500, 0.000, 0.000): 2.16 4.15 4.35 4.48 5.29 7.15 8.19 9.20 9.75 10.58 10.98 12.66 12.97 13.29 14.43 15.57 19.57 21.68 23.97 24.51 24.70 31.90 32.38 32.48 34.49 35.24 35.86

Further known sources of error: the phonons' missing dipole–dipole term.
